# Powder patterns and thermal motion: LiInAgAuI6, polymorph S101

DFT here is VASP in r²SCAN+rVV10.

The nominal charges in LiInAgAuI6 are Li +1, In +3, Ag +1, Au +1 and I -1.

Conventional cell of polymorph S101 at 300 K, from DFT's static cell and the learned potential's expansion by zero-point and thermal motion together
| Space group | a (Å) | b | c | α (°) | β | γ |
| --- | --- | --- | --- | --- | --- | --- |
| P-1 | 5.953 | 7.862 | 18.023 | 82.8 | 80.6 | 68.3 |

Its highest X-ray peaks from 2θ = 3.1° to 70°, simulated for a wavelength of 1.5406 Å and lines 0.12° wide, each given by the reflection that adds the most at its top, and how far the learned potential's own cell would shift that
| h k l | d (Å) | 2θ (°) | Peak's height (highest = 100) | Shift in 2θ (°) |
| --- | --- | --- | --- | --- |
| 0 1 −1 | 6.576 | 13.45 | 50 | 0.43 |
| 1 0 4 | 3.684 | 24.14 | 100 | 0.22 |
| −1 1 1 | 3.660 | 24.30 | 71 | 0.24 |
| 1 2 2 | 3.629 | 24.51 | 80 | 0.18 |
| 0 1 5 | 3.283 | 27.14 | 49 | 0.52 |
| 2 3 −1 | 2.198 | 41.03 | 38 | 0.03 |

Mean square displacements in S101 at 300 K, in the learned potential (Å²)
| Li | Ag | In | I | Au |
| --- | --- | --- | --- | --- |
| 0.0497 | 0.0512 | 0.0324 | 0.0404 | 0.0437 |

Limits and warnings
Texture, absorption, anomalous scattering and diffuse scattering are left out.
Neutrons are strongly absorbed by natural In, and that absorption is left out.
In S101 77% of the rms force at 600 K isn't harmonic, so its values at that temperature and above are rough.
For Ag in S101 66% of the rms force isn't harmonic at 300 K, so that element's motion is rough from there.
No separate long-range electric term is added to the phonons, so the splitting of longitudinal from transverse optical modes is missing at Γ and rough near it.
